# Optical properties: Er3Al4O4F13, polymorph S2

The nominal charges in Er3Al4O4F13 are Er +3, Al +3, O -2 and F -1.

Optical properties of Er3Al4O4F13 in polymorph S2
Structure: S2 (P1), 48 atoms, standing for 100% of the weight at 300 K
That share includes any other orderings that were assigned to it
4f electrons kept in the core: Er
Method: independent electrons in r²SCAN+rVV10, shifted by 1.19 eV to HSE06's gap
Left out: excitons, local fields (not in the ±; a field response has them), transitions that need a phonon, spin–orbit coupling in the spectrum, bands over 27 eV up


VASP, static dielectric tensor before the shift
     E(ev)        X           Y           Z          XY          YZ          ZX
    0.000000    2.315603    2.298205    2.239196    0.011343   -0.000848    0.010141

VASP, HSE06's levels at the band edges (eV)
 k-point     5 :       0.0000    0.0000    0.5000
  band No.  band energies     occupation
    153       0.0417      2.00000
    154       0.2429      2.00000
    155       7.8323      0.00000
    156       8.3901      0.00000
 k-point     1 :       0.0000    0.0000    0.0000
  band No.  band energies     occupation
    153       0.0413      2.00000
    154       0.2423      2.00000
    155       7.5768      0.00000
    156       8.8489      0.00000

Direct transitions in r²SCAN+rVV10, with oscillator strengths f along x, y, z
lowest: 6.142 eV at Γ, (O p 90%) → (Er s 32%, F s 21%, O s 14%, Al s 14% and Er d 10%), f = 0.1617, 0.1428, 0.0014

First and highest prominent peaks of the mean ε₂ below 17 eV
12.68 eV: 2.43, F p → Er d 43% and O p → Er d 19%

Colour of daylight after 10 µm (CIELAB)
after the shift: L* 100, a* 0, b* 0
with no shift: L* 100, a* 0, b* 0

Values (± is the change between k-meshes, and at least the last digit)
Gap in r²SCAN+rVV10 (eV): 6.14
Gap in HSE06 (eV): 7.33 ± 0.01
Least direct gap after the shift (eV): 7.33 ± 0.01
Gap in HSE06 with r²SCAN's spin–orbit change (eV): 7.33 ± 0.01
Mean electronic permittivity after the shift: 2.18 ± 0.01
Most that the missing bands could add to it, by the sum rule: 0.46
Mean permittivity with no shift: 2.28
Mean index at 589 nm: 1.487 ± 0.001
Birefringence at 589 nm without local fields: 0.026 ± 0.001
Abbe number: 81 ± 1
Energy at which absorption first reaches 1 per µm (eV): 7.73 ± 0.02
Absorption 0.5 eV above the least direct gap (1/µm): 1.6 ± 0.1
Exciton's radius in the hydrogen model (Å): 2.4 (under the model's least radius, 8; binding: no value)



Wall time and hardware
Rough PBE steps, only to start the orbitals (for the spectrum), in VASP at 600 eV, 48 atoms of S2 (P1), 12 k-points, 198 bands: 292 s on 16 CPU cores (AMD EPYC)
r²SCAN+rVV10, self-consistent (for the spectrum), in VASP at 600 eV, 48 atoms of S2 (P1), 12 k-points, 198 bands: 504 s on 16 CPU cores (AMD EPYC)
r²SCAN+rVV10, dielectric function at the held density (for the spectrum), in VASP at 600 eV, 48 atoms of S2 (P1), 6 k-points, 328 bands: 273 s on 16 CPU cores (AMD EPYC)
r²SCAN+rVV10, dielectric function at the held density (for the spectrum), in VASP at 600 eV, 48 atoms of S2 (P1), 16 k-points, 336 bands: 744 s on 16 CPU cores (AMD EPYC)
r²SCAN+rVV10, dipoles at single k-points at the held density (for the spectrum), in VASP at 600 eV, 48 atoms of S2 (P1), 2 k-points, 208 bands: 117 s on 16 CPU cores (AMD EPYC)
Rough PBE steps, only to start the orbitals (for HSE06's gap), in VASP at 500 eV, 48 atoms of S2 (P1), 4 k-points, 200 bands: 125 s on 16 CPU cores (AMD EPYC)
r²SCAN, self-consistent (for HSE06's gap), in VASP at 500 eV, 48 atoms of S2 (P1), 4 k-points, 200 bands: 132 s on 16 CPU cores (AMD EPYC)
r²SCAN, continued with the band edges' points (for HSE06's gap), in VASP at 500 eV, 48 atoms of S2 (P1), 5 k-points, 200 bands: 136 s on 16 CPU cores (AMD EPYC)
HSE06, self-consistent from converged r²SCAN orbitals (for HSE06's gap), in VASP at 500 eV, 48 atoms of S2 (P1), 5 k-points, 176 bands: 1491 s on 16 CPU cores (AMD EPYC)
Rough PBE steps, only to start the orbitals (for the error bar of HSE06's gap), in VASP at 500 eV, 48 atoms of S2 (P1), 2 k-points, 198 bands: 27 s on 16 CPU cores (Intel(R) Xeon(R) Processor)
r²SCAN, self-consistent (for the error bar of HSE06's gap), in VASP at 500 eV, 48 atoms of S2 (P1), 2 k-points, 198 bands: 63 s on 16 CPU cores (Intel(R) Xeon(R) Processor)
r²SCAN, continued with the band edges' points (for the error bar of HSE06's gap), in VASP at 500 eV, 48 atoms of S2 (P1), 3 k-points, 200 bands: 85 s on 16 CPU cores (Intel(R) Xeon(R) Processor)
HSE06, self-consistent from converged r²SCAN orbitals (for the error bar of HSE06's gap), in VASP at 500 eV, 48 atoms of S2 (P1), 3 k-points, 176 bands: 273 s on 16 CPU cores (Intel(R) Xeon(R) Processor)
Rough PBE steps, only to start the orbitals (for the spin–orbit change), in VASP at 500 eV, 48 atoms of S2 (P1), 4 k-points, 200 bands: 72 s on 16 CPU cores (AMD EPYC)
r²SCAN, self-consistent (for the spin–orbit change), in VASP at 500 eV, 48 atoms of S2 (P1), 4 k-points, 200 bands: 118 s on 16 CPU cores (AMD EPYC)
r²SCAN, continued with the band edges' points (for the spin–orbit change), in VASP at 500 eV, 48 atoms of S2 (P1), 5 k-points, 200 bands: 145 s on 16 CPU cores (AMD EPYC)
Rough PBE steps, only to start the orbitals of spinors (for the spin–orbit change), in VASP at 500 eV, 48 atoms of S2 (P1), 6 k-points, 396 bands: 513 s on 16 CPU cores (AMD EPYC)
r²SCAN with spin–orbit coupling, self-consistent (for the spin–orbit change), in VASP at 500 eV, 48 atoms of S2 (P1), 6 k-points, 396 bands: 1009 s on 16 CPU cores (AMD EPYC)
r²SCAN with spin–orbit coupling, continued with the band edges' points (for the spin–orbit change), in VASP at 500 eV, 48 atoms of S2 (P1), 7 k-points, 396 bands: 853 s on 16 CPU cores (AMD EPYC)

Further known sources of error: the limited number of empty bands.
